# The insertion of one atom for S69: Be2VBr8

Its self-consistent runs, the preliminary ones and those for corrections included. Energies and band edges depend on the cutoff and k-points, and different programs and functionals share no zero
| Program | Functional | Cutoff (eV) | Cell | Å³/atom | k-points | Energy (eV) | Pressure (GPa) | Largest force (eV/Å) |
| --- | --- | --- | --- | --- | --- | --- | --- | --- |
| VASP | r2scan+rvv10 (spin) | 600 | Be2V1Br8Li1 | 28.390 | 6 | −147.16467 | 0.124 | 0.1030 |
| VASP | r2scan+rvv10 (spin) | 600 | Be2V1Br8Li1 | 28.390 | 6 | −147.16467 | 0.123 | 0.1032 |
| VASP | r2scan+rvv10 (spin) | 600 | Be2V1Br8Li1 | 28.450 | 6 | −147.17678 | 0.004 | 0.0160 |
| VASP | r2scan+rvv10 (spin) | 600 | Be2V1Br8Li1 | 28.267 | 8 | −147.20947 | 0.160 | 0.2166 |
| VASP | r2scan+rvv10 (spin) | 600 | Be2V1Br8Li1 | 28.267 | 8 | −147.20947 | 0.161 | 0.2167 |
| VASP | r2scan+rvv10 (spin) | 600 | Be2V1Br8Li1 | 28.373 | 8 | −147.23199 | 0.001 | 0.0140 |
| VASP | r2scan+rvv10 (spin) | 600 | Be2V1Br8Li1 | 28.006 | 8 | −147.16032 | 0.155 | 0.1226 |
| VASP | r2scan+rvv10 (spin) | 600 | Be2V1Br8Li1 | 28.006 | 8 | −147.16032 | 0.155 | 0.1225 |
| VASP | r2scan+rvv10 (spin) | 600 | Be2V1Br8Li1 | 27.850 | 8 | −147.19922 | −0.029 | 0.0321 |
| VASP | r2scan+rvv10 (spin) | 600 | Be2V1Br8Li1 | 28.346 | 8 | −147.23199 | 0.009 | 0.0117 |
| VASP | r2scan+rvv10 (spin) | 600 | Be2V1Br8Li1 | 28.340 | 8 | −147.23219 | 0.013 | 0.0225 |
| VASP | r2scan+rvv10 (spin) | 600 | Be2V1Br8Li1 | 28.369 | 8 | −147.23218 | −0.005 | 0.0115 |
| VASP | r2scan+rvv10 (spin) | 600 | Be2V1Br8Li1 | 28.369 | 26 | −147.23285 | 0.014 | 0.0114 |
| VASP | r2scan+rvv10 (spin) | 600 | Be2V1Br8 | 29.365 | 6 | −140.55538 | 0.003 | 0.0009 |
| VASP | r2scan+rvv10 (spin) | 600 | Be2V1Br8 | 29.365 | 18 | −140.55519 | 0.015 | 0.0017 |
| VASP | r2scan+rvv10 (spin) | 600 | Be2V1Br8 | 29.398 | 8 | −140.55527 | −0.014 | 0.0062 |
| VASP | r2scan+rvv10 (spin) | 600 | Be2V1Br8 | 29.398 | 26 | −140.55507 | 0.008 | 0.0067 |
